# Tests for magnetic moments: RbVPo3

The nominal charges in RbVPo3 are Rb +1, V +5 and Po -2.

Our DFT code, spin-polarised r²SCAN, polymorph S1, seeded moments: parallel (some lines and columns)
Crystal: 10 atoms, lattice volume = 370.961 Å³
Starting moments: Σ|m| = 10 μB on 10 of 10 sites
SCF iter   1: F=-113820.577001 eV  dr2=4.68e0  M=1.093 μB ∫|m|=1.884 μB
SCF iter   2: F=-113822.076036 eV  dr2=1.98e0  M=1.039 μB ∫|m|=1.788 μB
SCF iter   8: F=-113822.889802 eV  dr2=2.59e-4  M=1.002 μB ∫|m|=1.979 μB
SCF iter  15: F=-113823.119607 eV  dr2=7.78e-9  M=2.241 μB ∫|m|=5.237 μB
SCF converged after 15 iterations
Magnetization: 2.2411 μB (95.1205 up, 92.8795 down)
Absolute magnetization: 5.2609 μB (∫|ρ↑−ρ↓|, with the PAW one-centre terms)
E sigma→0 (E₀):  -113823.117760 eV

Our DFT code, spin-polarised r²SCAN, polymorph S11, seeded moments: parallel (some lines and columns)
Crystal: 20 atoms, lattice volume = 730.095 Å³
Starting moments: Σ|m| = 20 μB on 20 of 20 sites
SCF iter   1: F=-227641.478954 eV  dr2=9.46e0  M=3.943 μB ∫|m|=4.954 μB
SCF iter   2: F=-227643.076927 eV  dr2=5.98e0  M=3.879 μB ∫|m|=5.086 μB
SCF iter  11: F=-227646.739608 eV  dr2=1.37e-2  M=4.000 μB ∫|m|=7.267 μB
SCF iter  20: F=-227646.954384 eV  dr2=3.20e-7  M=6.997 μB ∫|m|=11.180 μB
SCF converged after 20 iterations
Magnetization: 6.9974 μB (191.4987 up, 184.5013 down)
Absolute magnetization: 11.2246 μB (∫|ρ↑−ρ↓|, with the PAW one-centre terms)
E sigma→0 (E₀):  -227646.950856 eV

Our DFT code, spin-polarised r²SCAN, polymorph S24, seeded moments: parallel (some lines and columns)
Crystal: 60 atoms, lattice volume = 2074.856 Å³
Starting moments: Σ|m| = 60 μB on 60 of 60 sites
SCF iter   1: F=-682925.285190 eV  dr2=2.64e1  M=10.352 μB ∫|m|=13.096 μB
SCF iter   2: F=-682931.862495 eV  dr2=1.40e1  M=9.898 μB ∫|m|=13.314 μB
SCF iter  11: F=-682939.891845 eV  dr2=2.69e-2  M=8.882 μB ∫|m|=19.954 μB
SCF iter  21: F=-682940.601975 eV  dr2=4.53e-7  M=13.397 μB ∫|m|=35.316 μB
SCF converged after 21 iterations
Magnetization: 13.3969 μB (570.6985 up, 557.3015 down)
Absolute magnetization: 35.5017 μB (∫|ρ↑−ρ↓|, with the PAW one-centre terms)
E sigma→0 (E₀):  -682940.577050 eV

Our DFT code, spin-polarised r²SCAN, polymorph S5, seeded moments: parallel (some lines and columns)
Crystal: 20 atoms, lattice volume = 731.284 Å³
Starting moments: Σ|m| = 20 μB on 20 of 20 sites
SCF iter   1: F=-227639.442061 eV  dr2=1.19e1  M=4.084 μB ∫|m|=4.988 μB
SCF iter   2: F=-227643.245589 eV  dr2=6.11e0  M=3.676 μB ∫|m|=4.957 μB
SCF iter  35: F=-227647.010058 eV  dr2=7.28e-3  M=6.485 μB ∫|m|=10.566 μB
SCF iter  69: F=-227647.020105 eV  dr2=8.82e-7  M=7.006 μB ∫|m|=11.046 μB
SCF converged after 69 iterations
Magnetization: 7.0062 μB (191.5031 up, 184.4969 down)
Absolute magnetization: 11.0898 μB (∫|ρ↑−ρ↓|, with the PAW one-centre terms)
E sigma→0 (E₀):  -227647.011721 eV

Our DFT code, spin-polarised r²SCAN, polymorph S17, seeded moments: parallel (some lines and columns)
Crystal: 25 atoms, lattice volume = 910.893 Å³
Starting moments: Σ|m| = 25 μB on 25 of 25 sites
SCF iter   1: F=-284544.731014 eV  dr2=1.92e1  M=4.036 μB ∫|m|=5.206 μB
SCF iter   2: F=-284541.855137 eV  dr2=2.02e1  M=3.885 μB ∫|m|=5.100 μB
SCF iter  11: F=-284557.803400 eV  dr2=1.70e-2  M=3.038 μB ∫|m|=6.546 μB
SCF iter  21: F=-284558.030655 eV  dr2=8.52e-8  M=2.824 μB ∫|m|=10.238 μB
SCF converged after 21 iterations
Magnetization: 2.8239 μB (236.4119 up, 233.5881 down)
Absolute magnetization: 10.2909 μB (∫|ρ↑−ρ↓|, with the PAW one-centre terms)
E sigma→0 (E₀):  -284558.026111 eV

Our DFT code, spin-polarised r²SCAN, polymorph S4, seeded moments: parallel (some lines and columns)
Crystal: 25 atoms, lattice volume = 928.939 Å³
Starting moments: Σ|m| = 25 μB on 25 of 25 sites
SCF iter   1: F=-284536.374511 eV  dr2=2.82e1  M=3.204 μB ∫|m|=4.958 μB
SCF iter   2: F=-284540.782638 eV  dr2=2.20e1  M=2.941 μB ∫|m|=4.810 μB
SCF iter  12: F=-284557.782430 eV  dr2=1.03e-2  M=2.503 μB ∫|m|=6.537 μB
SCF iter  22: F=-284558.003906 eV  dr2=7.61e-8  M=2.008 μB ∫|m|=9.540 μB
SCF converged after 22 iterations
Magnetization: 2.0079 μB (236.0040 up, 233.9960 down)
Absolute magnetization: 9.5885 μB (∫|ρ↑−ρ↓|, with the PAW one-centre terms)
E sigma→0 (E₀):  -284557.998745 eV

Our DFT code, spin-polarised r²SCAN, polymorph S8, seeded moments: parallel (some lines and columns)
Crystal: 50 atoms, lattice volume = 1804.845 Å³
Starting moments: Σ|m| = 50 μB on 50 of 50 sites
SCF iter   1: F=-569095.289655 eV  dr2=3.20e1  M=6.410 μB ∫|m|=9.619 μB
SCF iter   2: F=-569089.645202 eV  dr2=3.38e1  M=5.939 μB ∫|m|=9.420 μB
SCF iter  13: F=-569115.516182 eV  dr2=5.18e-2  M=3.739 μB ∫|m|=11.595 μB
SCF iter  24: F=-569115.930162 eV  dr2=2.71e-7  M=1.782 μB ∫|m|=17.706 μB
SCF converged after 24 iterations
Magnetization: 1.7823 μB (470.8911 up, 469.1089 down)
Absolute magnetization: 17.7879 μB (∫|ρ↑−ρ↓|, with the PAW one-centre terms)
E sigma→0 (E₀):  -569115.920994 eV

Our DFT code, spin-polarised r²SCAN, polymorph S9, seeded moments: parallel (some lines and columns)
Crystal: 20 atoms, lattice volume = 732.077 Å³
Starting moments: Σ|m| = 20 μB on 20 of 20 sites
SCF iter   1: F=-227641.470561 eV  dr2=9.56e0  M=3.844 μB ∫|m|=4.898 μB
SCF iter   2: F=-227643.557353 eV  dr2=5.57e0  M=3.754 μB ∫|m|=5.031 μB
SCF iter  12: F=-227646.787157 eV  dr2=1.01e-2  M=4.000 μB ∫|m|=7.343 μB
SCF iter  22: F=-227647.001836 eV  dr2=5.04e-8  M=6.988 μB ∫|m|=11.156 μB
SCF converged after 22 iterations
Magnetization: 6.9876 μB (191.4938 up, 184.5062 down)
Absolute magnetization: 11.2013 μB (∫|ρ↑−ρ↓|, with the PAW one-centre terms)
E sigma→0 (E₀):  -227646.996746 eV
